# A search for the first reaction for S3: Sm4Au3Br11

Its self-consistent runs, the preliminary ones and those for corrections included. Energies and band edges depend on the cutoff and k-points, and different programs and functionals share no zero
| Program | Functional | Cutoff (eV) | Cell | Å³/atom | k-points | Energy (eV) | Pressure (GPa) | Largest force (eV/Å) |
| --- | --- | --- | --- | --- | --- | --- | --- | --- |
| VASP | r2scan+rvv10 (spin, 4f in the core) | 500 | Sm2Br6 | 30.246 | 10 | −154.46553 |  | 0.8828 |
| VASP | r2scan+rvv10 (4f in the core) | 600 | Sm2Br6 | 29.302 | 6 | −154.70060 | 0.059 | 0.0165 |
| VASP | r2scan+rvv10 (4f in the core) | 600 | Sm2Br6 | 29.302 | 28 | −154.70686 | 0.064 | 0.0144 |
| VASP | r2scan+rvv10 (spin) | 500 | Ta3Au2 | 17.547 | 12 | −251.80914 |  | 0.2391 |
| VASP | r2scan+rvv10 | 600 | Ta3Au2 | 17.354 | 18 | −251.91512 | 0.178 | 0.0177 |
| VASP | r2scan+rvv10 (spin) | 500 | Ta3Au2 | 17.354 | 35 | −251.84693 |  | 0.1255 |
| VASP | r2scan+rvv10 | 500 | Ta3Au2 | 17.354 | 35 | −251.84693 |  | 0.1272 |
| VASP | r2scan+rvv10 | 600 | Ta3Au2 | 17.354 | 65 | −251.88451 | 0.203 | 0.0837 |
